# Thermal conductivity of the lattice: Ba5Eu2Se4O16, polymorph S11

The nominal charges in Ba5Eu2Se4O16 are Ba +2, Eu +3, Se +4 and O -2.

Thermal conductivity of the lattice of polymorph S11, from three-phonon and isotope scattering in the learned potential (phono3py, relaxation times, with the terms between branches)
| T (K) | Mean over directions (W/(m K)) | Share from coherence between branches |
| --- | --- | --- |
| 100 | 1.18 | 18% |
| 200 | 0.864 | 39% |
| 300 | 0.775 | 50% |
| 600 | 0.664 | 67% |
| 900 | 0.620 | 76% |

At 300 K, in W/(m K)
| Mean | Error bar | Along a | Along b | Along c | Mean with 30 nm grains |
| --- | --- | --- | --- | --- | --- |
| 0.77 | ±0.20 | 0.904 | 0.906 | 0.517 | 0.706 |

Sources of the error bar of S11, added in quadrature
| Source | Arithmetic | Change (W/(m K)) |
| --- | --- | --- |
| Mesh, carried on to an endless one | (0.775 − 0.665)/(∛(100/27) − 1) | 0.201 |
| Range of the constants | 0.665 − 0.665 | 0.000 |

Diffusivity κ/C and effusivity √(κC) of S11, from the mean conductivity and the harmonic heat capacity
| T (K) | κ (W/(m K)) | C (MJ/(m³ K)) | Diffusivity (mm²/s) | Effusivity (W √s/(m² K)) |
| --- | --- | --- | --- | --- |
| 100 | 1.18 | 1.11 | 1.06 | 1140 |
| 300 | 0.775 | 1.92 | 0.404 | 1220 |
| 600 | 0.664 | 2.20 | 0.301 | 1210 |

The modes of S11 at 300 K, with medians weighted by the heat carried as particles
| Median frequency (THz) | Speed (km/s) | Lifetime (ps) | Mean free path (nm) |
| --- | --- | --- | --- |
| 1.4 | 1.76 | 2.0 | 2.6 |

Anharmonicity of S11
| T (K) | Width ÷ frequency, capped at 100%, mean by heat capacity | Heat capacity in overdamped modes | Anharmonic share of the rms force |
| --- | --- | --- | --- |
| 100 | 1.7% | 0.0% | 20% |
| 300 | 4.6% | 0.0% | 29% |
| 600 | 8.5% | 0.0% | 45% |

Limits and warnings
The bar is the mean's alone, and covers the mesh and the range of the third-order constants, but those constants weren't tested against DFT for S11. It doesn't cover the harmonic supercell's size, four-phonon scattering, the shift of frequencies with temperature or defects, which may matter more.
In S11 a coarser mesh changes the value at 300 K by −14%, so it isn't converged to better than that.
With the force constants interpolated between the supercell's own wave vectors, S11 has imaginary modes down to 0.13i THz, which are left out of any sum that meets them. At q = (0, 1/8, 0) in the conventional cell's reciprocal axes, interpolation gives 0.13i THz, and a supercell that holds that wave vector gives 0.25 THz. So that mode is an artefact of the interpolation.
The potential has no spins, so magnetic order, its heat capacity and its coupling to the lattice are left out.
In S11 45% of the rms force at 600 K isn't harmonic, so its values at that temperature and above are rough.
No separate long-range electric term is added to the phonons, so the splitting of longitudinal from transverse optical modes is missing at Γ and rough near it.
The values are for a perfect crystal, and assume that the phase survives at each temperature.

Wall time and hardware
The test of anharmonicity, the third-order constants and phono3py's three runs, in the learned potential, for S11 (54 atoms in the cell): 2,008 s on one H100 and 20 CPU cores, both shared with up to five other calculations.


